# More states and competing phases in DFT: KH2Pb2AuO4

DFT here is VASP in r²SCAN+rVV10.

PbO, as DFT relaxed it:
P4/nmm (origin choice 1); a 3.985, b 3.985, c 5.025, α 90.0, β 90.0, γ 90.0
Pb 2c 0.500 0.000 0.236
O 2a 0.500 0.500 0.000
Pb has 4 O at 2.32 Å.

The relaxation of PbO on the coarser k-mesh, printed by the script:
step   energy/eV  volume/Å³  force/(eV/Å)  pressure/GPa  cycles
   1  -127.69711     84.921        0.1228        -0.824       8
   2   -127.7068     83.228        0.1306        -0.402      10
   3  -127.71627     79.609        0.0481         0.247      10
   4  -127.71657     79.813        0.0018         0.007      11

VASP's OSZICAR for PbO, on the final 6×6×5 k-mesh:
       N       E                     dE             d eps       ncg     rms          rms(c)
DAV:   1    -0.127782765777E+03   -0.12778E+03   -0.16720E+00  4128   0.115E+01    0.154E+00
DAV:   2    -0.127721828173E+03    0.60938E-01   -0.56727E-01  5248   0.476E+00    0.696E-01
DAV:   3    -0.127719608908E+03    0.22193E-02   -0.31322E-02  4032   0.145E+00    0.335E-01
DAV:   4    -0.127719691571E+03   -0.82663E-04   -0.67646E-03  4784   0.773E-01    0.940E-02
DAV:   5    -0.127719535578E+03    0.15599E-03   -0.10456E-03  4816   0.357E-01    0.335E-02
DAV:   6    -0.127719552186E+03   -0.16608E-04   -0.11076E-04  4112   0.795E-02    0.119E-02
DAV:   7    -0.127719550943E+03    0.12428E-05   -0.59169E-06  4224   0.252E-02    0.138E-03
DAV:   8    -0.127719551588E+03   -0.64425E-06   -0.41376E-07  2656   0.421E-03
   1 F= -.12771955E+03 E0= -.12771955E+03  d E =-.124540E-24

K2Pb3O7, as DFT relaxed it:
Pnma; a 17.445, b 3.305, c 12.878, α 90.0, β 90.0, γ 90.0
K 4c 0.811 0.750 0.941
K 4c 0.930 0.750 0.393
Pb 4c 0.521 0.750 0.614
Pb 4c 0.788 0.750 0.210
Pb 4c 0.880 0.750 0.660
O 4c 0.590 0.750 0.061
O 4c 0.667 0.750 0.261
O 4c 0.683 0.750 0.810
O 4c 0.754 0.750 0.606
O 4c 0.897 0.750 0.127
O 4c 0.990 0.750 0.731
O 4c 0.054 0.750 0.055
K has 7 or 8 O at 2.69–2.92 Å; Pb has 6 O at 2.07–2.31 Å.

The relaxation of K2Pb3O7 on the coarser k-mesh, printed by the script:
step   energy/eV  volume/Å³  force/(eV/Å)  pressure/GPa  cycles
   1  -955.23939    764.002        0.1757        -1.544       9
   2  -955.35637    748.819        0.1829        -0.172      14
   3  -955.39715     742.52        0.0161         0.065      14

VASP's OSZICAR for K2Pb3O7, on the final 7×2×2 k-mesh:
       N       E                     dE             d eps       ncg     rms          rms(c)
DAV:   1    -0.955484509765E+03   -0.95548E+03   -0.77625E+00 11712   0.189E+01    0.247E+00
DAV:   2    -0.955481651509E+03    0.28583E-02   -0.92337E-01 15056   0.609E+00    0.164E+00
DAV:   3    -0.955481870424E+03   -0.21892E-03   -0.89261E-02 14464   0.167E+00    0.939E-01
DAV:   4    -0.955483833941E+03   -0.19635E-02   -0.30488E-02 14744   0.819E-01    0.322E-01
DAV:   5    -0.955483926221E+03   -0.92280E-04   -0.36481E-03 13408   0.474E-01    0.225E-01
DAV:   6    -0.955483930228E+03   -0.40072E-05   -0.73510E-04 14096   0.200E-01    0.141E-01
DAV:   7    -0.955483889769E+03    0.40459E-04   -0.25018E-04 13768   0.106E-01    0.169E-02
DAV:   8    -0.955483889732E+03    0.37202E-07   -0.52582E-05  8096   0.665E-02
   1 F= -.95548389E+03 E0= -.95548389E+03  d E =-.137028E-76

KHO, as DFT relaxed it:
Cmc21; a 3.889, b 10.329, c 3.945, α 90.0, β 90.0, γ 90.0
K 4a 0.000 0.639 0.239
H 4a 0.000 0.968 0.097
O 4a 0.000 0.896 0.258
K has 7 O at 2.65–3.18 Å; H has 1 O at 0.98 Å.

The relaxation of KHO on the coarser k-mesh, printed by the script:
step  energy/eV  volume/Å³  force/(eV/Å)  pressure/GPa  cycles
   1  -43.54634     81.454        0.0363        -0.805       7
   2  -43.55286     79.832        0.0615        -0.328       9
   3  -43.55274     78.705        0.0592         0.246      10
   4  -43.55357     79.083        0.0233        -0.081      11
   5  -43.55378     79.222        0.0044        -0.067      10

VASP's OSZICAR for KHO, on the final 6×6×5 k-mesh:
       N       E                     dE             d eps       ncg     rms          rms(c)
DAV:   1    -0.435585481377E+02   -0.43559E+02   -0.62304E-01  4616   0.876E+00    0.134E+00
DAV:   2    -0.435543648831E+02    0.41833E-02   -0.38027E-02  6960   0.201E+00    0.520E-01
DAV:   3    -0.435539422779E+02    0.42261E-03   -0.22253E-03  6408   0.392E-01    0.309E-01
DAV:   4    -0.435539703990E+02   -0.28121E-04   -0.79814E-04  6560   0.297E-01    0.137E-01
DAV:   5    -0.435539970510E+02   -0.26652E-04   -0.64139E-05  6680   0.696E-02    0.903E-02
DAV:   6    -0.435540062783E+02   -0.92273E-05   -0.19459E-05  5608   0.400E-02    0.178E-02
DAV:   7    -0.435540030876E+02    0.31908E-05   -0.67748E-06  6096   0.306E-02    0.876E-03
DAV:   8    -0.435540034322E+02   -0.34460E-06   -0.44200E-07  3416   0.696E-03
   1 F= -.43554003E+02 E0= -.43554003E+02  d E =-.114118E-23

Pb3O4, as DFT relaxed it:
P42/mbc; a 8.821, b 8.821, c 6.608, α 90.0, β 90.0, γ 90.0
Pb 8h 0.161 0.856 0.500
Pb 4d 0.000 0.500 0.750
O 8h 0.863 0.406 0.500
O 8g 0.172 0.328 0.750
Pb has 3 or 6 O at 2.15–2.33 Å.

The relaxation of Pb3O4 on the coarser k-mesh, printed by the script:
step   energy/eV  volume/Å³  force/(eV/Å)  pressure/GPa  cycles
   1  -792.21768    529.253        0.0635        -1.133       9
   2  -792.27218    518.736         0.067        -0.239      11
   3  -792.28348    514.179        0.0127         0.021      11

VASP's OSZICAR for Pb3O4, on the final 4×3×3 k-mesh:
       N       E                     dE             d eps       ncg     rms          rms(c)
DAV:   1    -0.792292931983E+03   -0.79229E+03   -0.42448E+00  3948   0.185E+01    0.176E+00
DAV:   2    -0.792298965932E+03   -0.60339E-02   -0.67652E-01  5192   0.444E+00    0.920E-01
DAV:   3    -0.792303800086E+03   -0.48342E-02   -0.57280E-02  5496   0.126E+00    0.492E-01
DAV:   4    -0.792305557185E+03   -0.17571E-02   -0.11822E-02  5456   0.115E+00    0.179E-01
DAV:   5    -0.792305218679E+03    0.33851E-03   -0.21195E-03  5692   0.365E-01    0.430E-02
DAV:   6    -0.792305255772E+03   -0.37093E-04   -0.56614E-04  5416   0.148E-01    0.198E-02
DAV:   7    -0.792305257436E+03   -0.16637E-05   -0.32040E-05  2932   0.548E-02
   1 F= -.79230526E+03 E0= -.79230526E+03  d E =-.307092E-48

K2PbO3, as DFT relaxed it:
P63/mcm; a 5.989, b 5.989, c 12.314, α 90.0, β 90.0, γ 120.0
K 6g 0.690 0.690 0.750
K 2b 0.000 0.000 0.500
Pb 4d 0.333 0.667 0.000
O 12k 0.615 0.615 0.399
K has 6 O at 2.59–2.80 Å; Pb has 6 O at 2.24 Å.

The relaxation of K2PbO3 on the coarser k-mesh, printed by the script:
step   energy/eV  volume/Å³  force/(eV/Å)  pressure/GPa  cycles
   1  -391.68246    389.275        0.0463        -1.131       8
   2  -391.70719     381.54        0.0499          0.25      14
   3  -391.71026    382.486        0.0032         0.084      20

VASP's OSZICAR for K2PbO3, on the final 5×5×2 k-mesh:
       N       E                     dE             d eps       ncg     rms          rms(c)
DAV:   1    -0.391710568432E+03   -0.39171E+03   -0.46869E+00  3544   0.162E+01    0.262E+00
DAV:   2    -0.391717778281E+03   -0.72098E-02   -0.40011E-01  4880   0.501E+00    0.169E+00
DAV:   3    -0.391723109993E+03   -0.53317E-02   -0.37721E-02  4176   0.132E+00    0.744E-01
DAV:   4    -0.391724202780E+03   -0.10928E-02   -0.47075E-03  4688   0.493E-01    0.130E-01
DAV:   5    -0.391724247596E+03   -0.44816E-04   -0.64079E-04  4248   0.221E-01    0.830E-02
DAV:   6    -0.391724238972E+03    0.86239E-05   -0.45873E-05  3480   0.469E-02    0.230E-02
DAV:   7    -0.391724229795E+03    0.91773E-05   -0.11661E-05  2256   0.397E-02    0.125E-02
DAV:   8    -0.391724227702E+03    0.20926E-05   -0.10572E-05  2328   0.218E-02
   1 F= -.39172423E+03 E0= -.39172423E+03  d E =-.340601E-77
